# A search for the easiest hydrolysis for S1: Nb5Ag3Cl28

Its self-consistent runs, the preliminary ones and those for corrections included. Energies and band edges depend on the cutoff and k-points, and different programs and functionals share no zero
| Program | Functional | Cutoff (eV) | Cell | Å³/atom | k-points | Energy (eV) | Pressure (GPa) | Largest force (eV/Å) |
| --- | --- | --- | --- | --- | --- | --- | --- | --- |
| VASP | r2scan+rvv10 (spin) | 500 | Ag1Cl1 | 21.444 | 10 | −25.80402 |  | 0.0000 |
| VASP | r2scan+rvv10 | 600 | Ag1Cl1 | 20.829 | 8 | −25.82017 | 0.029 | 0.0000 |
| VASP | r2scan+rvv10 | 600 | Ag1Cl1 | 20.829 | 29 | −25.83056 | 0.046 | 0.0000 |
| VASP | r2scan+rvv10 (spin) | 500 | Nb6Cl30 | 30.411 | 3 | −383.22702 |  | 0.1323 |
| VASP | r2scan+rvv10 | 600 | Nb6Cl30 | 25.971 | 3 | −384.01108 | −0.011 | 0.0137 |
| VASP | r2scan+rvv10 | 600 | Nb6Cl30 | 25.932 | 3 | −384.01145 | 0.004 | 0.0036 |
| VASP | r2scan+rvv10 | 600 | Nb6Cl30 | 25.932 | 11 | −384.01186 | 0.095 | 0.0039 |
| VASP | r2scan+rvv10 | 600 | O1H2 | 650.000 | 1 | −15.06426 | −0.002 | 0.0012 |
| VASP | r2scan+rvv10 | 600 | O1H2 | 650.000 | 1 | −15.06427 | −0.002 | 0.0012 |
| VASP | r2scan+rvv10 | 600 | Cl1H1 | 975.000 | 1 | −10.09777 | −0.000 | 0.0006 |
| VASP | r2scan+rvv10 | 600 | Cl1H1 | 975.000 | 1 | −10.09772 | −0.000 | 0.0006 |
| VASP | r2scan+rvv10 (spin) | 500 | Nb4Cl12O4 | 25.081 | 6 | −234.82590 |  | 0.0686 |
| VASP | r2scan+rvv10 | 600 | Nb4Cl12O4 | 22.769 | 4 | −235.03999 | 0.025 | 0.0075 |
| VASP | r2scan+rvv10 | 600 | Nb4Cl12O4 | 22.769 | 12 | −235.04470 | 0.099 | 0.0101 |
